# A search for the full decomposition for S1289: KRbTlV3Cl9

Its self-consistent runs, the preliminary ones and those for corrections included. Energies and band edges depend on the cutoff and k-points, and different programs and functionals share no zero
| Program | Functional | Cutoff (eV) | Cell | Å³/atom | k-points | Energy (eV) | Pressure (GPa) | Largest force (eV/Å) |
| --- | --- | --- | --- | --- | --- | --- | --- | --- |
| VASP | r2scan+rvv10 (spin) | 500 | K4V4Cl12 | 24.058 | 6 | −204.39058 |  | 0.0590 |
| VASP | r2scan+rvv10 (spin) | 600 | K4V4Cl12 | 23.016 | 5 | −204.56524 | 0.016 | 0.0013 |
| VASP | r2scan+rvv10 | 500 | K4V4Cl12 | 23.016 | 6 | −195.14836 |  | 1.2674 |
| VASP | r2scan+rvv10 (spin) | 500 | K4V4Cl12 | 23.016 | 6 | −204.47406 |  | 0.0079 |
| VASP | r2scan+rvv10 (spin) | 500 | K4V4Cl12 | 23.016 | 6 | −204.52095 |  | 0.1780 |
| VASP | r2scan+rvv10 (spin) | 500 | K4V4Cl12 | 23.016 | 6 | −204.47384 |  | 0.0045 |
| VASP | r2scan+rvv10 (spin) | 500 | K8V8Cl24 | 23.016 | 6 | −409.00773 |  | 0.1019 |
| VASP | r2scan+rvv10 (spin) | 500 | K4V4Cl12 | 23.016 | 8 | −204.47427 |  | 0.0088 |
| VASP | r2scan+rvv10 (spin) | 600 | K4V4Cl12 | 23.016 | 16 | −204.61325 | −0.016 | 0.1764 |
| VASP | r2scan+rvv10 (spin) | 500 | Rb2V2Cl6 | 27.621 | 6 | −117.65995 |  | 0.0023 |
| VASP | r2scan+rvv10 (spin) | 600 | Rb2V2Cl6 | 25.512 | 6 | −117.80917 | −0.013 | 0.0022 |
| VASP | r2scan+rvv10 | 500 | Rb2V2Cl6 | 25.512 | 6 | −113.56335 |  | 0.3745 |
| VASP | r2scan+rvv10 (spin) | 500 | Rb2V2Cl6 | 25.512 | 6 | −117.76266 |  | 0.0108 |
| VASP | r2scan+rvv10 (spin) | 500 | Rb2V2Cl6 | 25.512 | 6 | −118.05392 |  | 0.0095 |
| VASP | r2scan+rvv10 (spin) | 500 | Rb4V4Cl12 | 25.512 | 12 | −235.84569 |  | 0.5709 |
| VASP | r2scan+rvv10 (spin) | 500 | Rb2V2Cl6 | 25.512 | 12 | −117.76364 |  | 0.0109 |
| VASP | r2scan+rvv10 (spin) | 600 | Rb2V2Cl6 | 24.836 | 6 | −118.15012 | 0.018 | 0.0004 |
| VASP | r2scan+rvv10 (spin) | 500 | V2Tl2Cl6 | 25.691 | 6 | −186.52547 |  | 0.0070 |
| VASP | r2scan+rvv10 (spin) | 600 | V2Tl2Cl6 | 24.633 | 6 | −186.61075 | 0.014 | 0.0004 |
| VASP | r2scan+rvv10 | 500 | V2Tl2Cl6 | 24.633 | 6 | −182.46706 |  | 0.4292 |
| VASP | r2scan+rvv10 (spin) | 500 | V2Tl2Cl6 | 24.633 | 6 | −186.56206 |  | 0.0100 |
| VASP | r2scan+rvv10 (spin) | 500 | V2Tl2Cl6 | 24.633 | 6 | −186.85141 |  | 0.0097 |
| VASP | r2scan+rvv10 (spin) | 500 | V4Tl4Cl12 | 24.633 | 12 | −373.43407 |  | 0.5833 |
| VASP | r2scan+rvv10 (spin) | 500 | V2Tl2Cl6 | 24.633 | 12 | −186.55974 |  | 0.0125 |
| VASP | r2scan+rvv10 (spin) | 600 | V2Tl2Cl6 | 24.057 | 6 | −186.94861 | −0.001 | 0.0023 |
| VASP | r2scan+rvv10 (spin) | 600 | V2Tl2Cl6 | 24.057 | 15 | −186.94676 | 0.090 | 0.0002 |
| VASP | r2scan+rvv10 (spin) | 500 | K12Tl12 | 39.830 | 5 | −733.11582 |  | 0.0984 |
| VASP | r2scan+rvv10 | 600 | K12Tl12 | 38.493 | 5 | −733.22272 | 0.036 | 0.0086 |
| VASP | r2scan+rvv10 | 600 | K12Tl12 | 38.493 | 10 | −733.19667 | 0.024 | 0.0250 |
